# Tests for magnetic moments: K2Ca2Ge3F18

The nominal charges in K2Ca2Ge3F18 are K +1, Ca +2, Ge +4 and F -1.

Our DFT code, spin-polarised r²SCAN, polymorph F2 (state F2-1), seeded moments: parallel (some lines and columns)
Crystal: 50 atoms, lattice volume = 699.024 Å³
Starting moments: Σ|m| = 50 μB on 50 of 50 sites
SCF iter   1: F=-68451.190085 eV  dr2=6.28e1  M=0.000 μB ∫|m|=6.792 μB
SCF iter   2: F=-68471.809825 eV  dr2=2.40e1  M=0.000 μB ∫|m|=4.890 μB
SCF iter   9: F=-68479.961092 eV  dr2=1.05e-4  M=0.000 μB ∫|m|=0.288 μB
SCF iter  17: F=-68479.963497 eV  dr2=6.31e-10  M=0.000 μB ∫|m|=0.000 μB
SCF converged after 17 iterations
Magnetization: 0.0000 μB (206.0000 up, 206.0000 down)
Absolute magnetization: 0.0000 μB (∫|ρ↑−ρ↓|, with the PAW one-centre terms)
E sigma→0 (E₀):  -68479.963497 eV

Our DFT code, spin-polarised r²SCAN, polymorph F2 (state F2-1), seeded moments: opposed 1 (some lines and columns)
Crystal: 50 atoms, lattice volume = 699.024 Å³
Starting moments: Σ|m| = 50 μB on 50 of 50 sites
SCF iter   1: F=-68448.187606 eV  dr2=6.50e1  M=0.000 μB ∫|m|=7.688 μB
SCF iter   2: F=-68471.420518 eV  dr2=2.37e1  M=0.000 μB ∫|m|=5.784 μB
SCF iter   9: F=-68479.960116 eV  dr2=1.17e-4  M=0.000 μB ∫|m|=0.324 μB
SCF iter  17: F=-68479.963497 eV  dr2=4.40e-10  M=0.000 μB ∫|m|=0.000 μB
SCF converged after 17 iterations
Magnetization: 0.0000 μB (206.0000 up, 206.0000 down)
Absolute magnetization: 0.0000 μB (∫|ρ↑−ρ↓|, with the PAW one-centre terms)
E sigma→0 (E₀):  -68479.963497 eV

Our DFT code, spin-polarised r²SCAN, polymorph F2 (state F2-1), seeded moments: opposed 2 (some lines and columns)
Crystal: 50 atoms, lattice volume = 699.024 Å³
Starting moments: Σ|m| = 50 μB on 50 of 50 sites
SCF iter   1: F=-68448.443992 eV  dr2=6.48e1  M=0.000 μB ∫|m|=7.299 μB
SCF iter   2: F=-68471.482175 eV  dr2=2.37e1  M=0.000 μB ∫|m|=5.510 μB
SCF iter   9: F=-68479.960068 eV  dr2=1.22e-4  M=0.000 μB ∫|m|=0.322 μB
SCF iter  17: F=-68479.963497 eV  dr2=6.54e-10  M=0.000 μB ∫|m|=0.000 μB
SCF converged after 17 iterations
Magnetization: 0.0000 μB (206.0000 up, 206.0000 down)
Absolute magnetization: 0.0000 μB (∫|ρ↑−ρ↓|, with the PAW one-centre terms)
E sigma→0 (E₀):  -68479.963497 eV

Our DFT code, spin-polarised r²SCAN, polymorph S137, seeded moments: parallel (some lines and columns)
Crystal: 50 atoms, lattice volume = 708.523 Å³
Starting moments: Σ|m| = 50 μB on 50 of 50 sites
SCF iter   1: F=-68451.173006 eV  dr2=6.26e1  M=0.000 μB ∫|m|=6.824 μB
SCF iter   2: F=-68471.400762 eV  dr2=2.41e1  M=0.000 μB ∫|m|=4.915 μB
SCF iter  10: F=-68479.540784 eV  dr2=6.11e-5  M=0.000 μB ∫|m|=0.074 μB
SCF iter  18: F=-68479.540980 eV  dr2=9.72e-11  M=0.000 μB ∫|m|=0.000 μB
SCF converged after 18 iterations
Magnetization: 0.0000 μB (206.0000 up, 206.0000 down)
Absolute magnetization: 0.0000 μB (∫|ρ↑−ρ↓|, with the PAW one-centre terms)
E sigma→0 (E₀):  -68479.540980 eV

Our DFT code, spin-polarised r²SCAN, polymorph S137, seeded moments: opposed 1 (some lines and columns)
Crystal: 50 atoms, lattice volume = 708.523 Å³
Starting moments: Σ|m| = 50 μB on 50 of 50 sites
SCF iter   1: F=-68448.327392 eV  dr2=6.46e1  M=0.000 μB ∫|m|=7.598 μB
SCF iter   2: F=-68471.038500 eV  dr2=2.38e1  M=0.000 μB ∫|m|=5.706 μB
SCF iter  10: F=-68479.540943 eV  dr2=4.20e-5  M=0.000 μB ∫|m|=0.016 μB
SCF iter  18: F=-68479.540980 eV  dr2=1.23e-10  M=0.000 μB ∫|m|=0.000 μB
SCF converged after 18 iterations
Magnetization: 0.0000 μB (206.0000 up, 206.0000 down)
Absolute magnetization: 0.0000 μB (∫|ρ↑−ρ↓|, with the PAW one-centre terms)
E sigma→0 (E₀):  -68479.540980 eV

Our DFT code, spin-polarised r²SCAN, polymorph S137, seeded moments: opposed 2 (some lines and columns)
Crystal: 50 atoms, lattice volume = 708.523 Å³
Starting moments: Σ|m| = 50 μB on 50 of 50 sites
SCF iter   1: F=-68448.443408 eV  dr2=6.46e1  M=0.000 μB ∫|m|=7.321 μB
SCF iter   2: F=-68471.085345 eV  dr2=2.39e1  M=0.000 μB ∫|m|=5.495 μB
SCF iter  10: F=-68479.540932 eV  dr2=5.49e-5  M=0.000 μB ∫|m|=0.017 μB
SCF iter  18: F=-68479.540980 eV  dr2=1.33e-10  M=0.000 μB ∫|m|=0.000 μB
SCF converged after 18 iterations
Magnetization: 0.0000 μB (206.0000 up, 206.0000 down)
Absolute magnetization: 0.0000 μB (∫|ρ↑−ρ↓|, with the PAW one-centre terms)
E sigma→0 (E₀):  -68479.540980 eV

Our DFT code, spin-polarised r²SCAN, polymorph S147, seeded moments: parallel (some lines and columns)
Crystal: 50 atoms, lattice volume = 713.850 Å³
Starting moments: Σ|m| = 50 μB on 50 of 50 sites
SCF iter   1: F=-68451.047530 eV  dr2=6.28e1  M=0.000 μB ∫|m|=6.836 μB
SCF iter   2: F=-68471.275479 eV  dr2=2.43e1  M=0.000 μB ∫|m|=4.922 μB
SCF iter  10: F=-68479.491896 eV  dr2=3.58e-5  M=0.000 μB ∫|m|=0.055 μB
SCF iter  18: F=-68479.492006 eV  dr2=8.92e-11  M=0.000 μB ∫|m|=0.000 μB
SCF converged after 18 iterations
Magnetization: 0.0000 μB (206.0000 up, 206.0000 down)
Absolute magnetization: 0.0000 μB (∫|ρ↑−ρ↓|, with the PAW one-centre terms)
E sigma→0 (E₀):  -68479.492006 eV

Our DFT code, spin-polarised r²SCAN, polymorph S147, seeded moments: opposed 1 (some lines and columns)
Crystal: 50 atoms, lattice volume = 713.850 Å³
Starting moments: Σ|m| = 50 μB on 50 of 50 sites
SCF iter   1: F=-68448.125130 eV  dr2=6.49e1  M=0.000 μB ∫|m|=7.804 μB
SCF iter   2: F=-68470.845729 eV  dr2=2.41e1  M=0.000 μB ∫|m|=5.833 μB
SCF iter  10: F=-68479.491947 eV  dr2=7.65e-5  M=0.000 μB ∫|m|=0.014 μB
SCF iter  18: F=-68479.492006 eV  dr2=1.21e-10  M=0.000 μB ∫|m|=0.000 μB
SCF converged after 18 iterations
Magnetization: 0.0000 μB (206.0000 up, 206.0000 down)
Absolute magnetization: 0.0000 μB (∫|ρ↑−ρ↓|, with the PAW one-centre terms)
E sigma→0 (E₀):  -68479.492006 eV

Our DFT code, spin-polarised r²SCAN, polymorph S147, seeded moments: opposed 2 (some lines and columns)
Crystal: 50 atoms, lattice volume = 713.850 Å³
Starting moments: Σ|m| = 50 μB on 50 of 50 sites
SCF iter   1: F=-68448.308997 eV  dr2=6.49e1  M=0.000 μB ∫|m|=7.574 μB
SCF iter   2: F=-68470.913191 eV  dr2=2.41e1  M=0.000 μB ∫|m|=5.665 μB
SCF iter  10: F=-68479.491924 eV  dr2=9.45e-5  M=0.000 μB ∫|m|=0.015 μB
SCF iter  18: F=-68479.492006 eV  dr2=1.52e-10  M=0.000 μB ∫|m|=0.000 μB
SCF converged after 18 iterations
Magnetization: 0.0000 μB (206.0000 up, 206.0000 down)
Absolute magnetization: 0.0000 μB (∫|ρ↑−ρ↓|, with the PAW one-centre terms)
E sigma→0 (E₀):  -68479.492006 eV

Our DFT code, spin-polarised r²SCAN, polymorph S49, seeded moments: parallel (some lines and columns)
Crystal: 50 atoms, lattice volume = 695.538 Å³
Starting moments: Σ|m| = 50 μB on 50 of 50 sites
SCF iter   1: F=-68451.581214 eV  dr2=6.21e1  M=0.000 μB ∫|m|=6.799 μB
SCF iter   2: F=-68471.564789 eV  dr2=2.41e1  M=0.000 μB ∫|m|=4.901 μB
SCF iter  10: F=-68479.700701 eV  dr2=2.97e-5  M=0.000 μB ∫|m|=0.046 μB
SCF iter  18: F=-68479.700781 eV  dr2=8.99e-11  M=0.000 μB ∫|m|=0.000 μB
SCF converged after 18 iterations
Magnetization: 0.0000 μB (206.0000 up, 206.0000 down)
Absolute magnetization: 0.0000 μB (∫|ρ↑−ρ↓|, with the PAW one-centre terms)
E sigma→0 (E₀):  -68479.700781 eV

Our DFT code, spin-polarised r²SCAN, polymorph S49, seeded moments: opposed 1 (some lines and columns)
Crystal: 50 atoms, lattice volume = 695.538 Å³
Starting moments: Σ|m| = 50 μB on 50 of 50 sites
SCF iter   1: F=-68448.671592 eV  dr2=6.42e1  M=0.000 μB ∫|m|=7.580 μB
SCF iter   2: F=-68471.186018 eV  dr2=2.38e1  M=0.000 μB ∫|m|=5.699 μB
SCF iter   9: F=-68479.697336 eV  dr2=1.57e-4  M=0.000 μB ∫|m|=0.325 μB
SCF iter  17: F=-68479.700781 eV  dr2=7.88e-10  M=0.000 μB ∫|m|=0.000 μB
SCF converged after 17 iterations
Magnetization: 0.0000 μB (206.0000 up, 206.0000 down)
Absolute magnetization: 0.0000 μB (∫|ρ↑−ρ↓|, with the PAW one-centre terms)
E sigma→0 (E₀):  -68479.700781 eV

Our DFT code, spin-polarised r²SCAN, polymorph S49, seeded moments: opposed 2 (some lines and columns)
Crystal: 50 atoms, lattice volume = 695.538 Å³
Starting moments: Σ|m| = 50 μB on 50 of 50 sites
SCF iter   1: F=-68448.789755 eV  dr2=6.42e1  M=0.000 μB ∫|m|=7.368 μB
SCF iter   2: F=-68471.242235 eV  dr2=2.38e1  M=0.000 μB ∫|m|=5.532 μB
SCF iter   9: F=-68479.697338 eV  dr2=1.63e-4  M=0.000 μB ∫|m|=0.324 μB
SCF iter  17: F=-68479.700781 eV  dr2=7.35e-10  M=0.000 μB ∫|m|=0.000 μB
SCF converged after 17 iterations
Magnetization: 0.0000 μB (206.0000 up, 206.0000 down)
Absolute magnetization: 0.0000 μB (∫|ρ↑−ρ↓|, with the PAW one-centre terms)
E sigma→0 (E₀):  -68479.700781 eV

Our DFT code, spin-polarised r²SCAN, polymorph S55, seeded moments: parallel (some lines and columns)
Crystal: 50 atoms, lattice volume = 690.455 Å³
Starting moments: Σ|m| = 50 μB on 50 of 50 sites
SCF iter   1: F=-68451.597885 eV  dr2=6.20e1  M=0.000 μB ∫|m|=6.789 μB
SCF iter   2: F=-68471.542912 eV  dr2=2.41e1  M=0.000 μB ∫|m|=4.895 μB
SCF iter  10: F=-68479.670975 eV  dr2=2.85e-5  M=0.000 μB ∫|m|=0.041 μB
SCF iter  18: F=-68479.671043 eV  dr2=9.85e-11  M=0.000 μB ∫|m|=0.000 μB
SCF converged after 18 iterations
Magnetization: 0.0000 μB (206.0000 up, 206.0000 down)
Absolute magnetization: 0.0000 μB (∫|ρ↑−ρ↓|, with the PAW one-centre terms)
E sigma→0 (E₀):  -68479.671043 eV

Our DFT code, spin-polarised r²SCAN, polymorph S55, seeded moments: opposed 1 (some lines and columns)
Crystal: 50 atoms, lattice volume = 690.455 Å³
Starting moments: Σ|m| = 50 μB on 50 of 50 sites
SCF iter   1: F=-68448.652912 eV  dr2=6.41e1  M=0.000 μB ∫|m|=7.611 μB
SCF iter   2: F=-68471.148980 eV  dr2=2.38e1  M=0.000 μB ∫|m|=5.722 μB
SCF iter   9: F=-68479.667580 eV  dr2=1.60e-4  M=0.000 μB ∫|m|=0.326 μB
SCF iter  17: F=-68479.671043 eV  dr2=7.45e-10  M=0.000 μB ∫|m|=0.000 μB
SCF converged after 17 iterations
Magnetization: 0.0000 μB (206.0000 up, 206.0000 down)
Absolute magnetization: 0.0000 μB (∫|ρ↑−ρ↓|, with the PAW one-centre terms)
E sigma→0 (E₀):  -68479.671043 eV

Our DFT code, spin-polarised r²SCAN, polymorph S55, seeded moments: opposed 2 (some lines and columns)
Crystal: 50 atoms, lattice volume = 690.455 Å³
Starting moments: Σ|m| = 50 μB on 50 of 50 sites
SCF iter   1: F=-68448.819916 eV  dr2=6.40e1  M=0.000 μB ∫|m|=7.469 μB
SCF iter   2: F=-68471.195294 eV  dr2=2.38e1  M=0.000 μB ∫|m|=5.589 μB
SCF iter   9: F=-68479.667678 eV  dr2=1.51e-4  M=0.000 μB ∫|m|=0.322 μB
SCF iter  17: F=-68479.671043 eV  dr2=8.38e-10  M=0.000 μB ∫|m|=0.000 μB
SCF converged after 17 iterations
Magnetization: 0.0000 μB (206.0000 up, 206.0000 down)
Absolute magnetization: 0.0000 μB (∫|ρ↑−ρ↓|, with the PAW one-centre terms)
E sigma→0 (E₀):  -68479.671043 eV

Our DFT code, spin-polarised r²SCAN, polymorph S60, seeded moments: parallel (some lines and columns)
Crystal: 50 atoms, lattice volume = 713.823 Å³
Starting moments: Σ|m| = 50 μB on 50 of 50 sites
SCF iter   1: F=-68451.115521 eV  dr2=6.29e1  M=0.000 μB ∫|m|=6.818 μB
SCF iter   2: F=-68471.392650 eV  dr2=2.44e1  M=0.000 μB ∫|m|=4.910 μB
SCF iter  10: F=-68479.622494 eV  dr2=3.50e-5  M=0.000 μB ∫|m|=0.055 μB
SCF iter  18: F=-68479.622603 eV  dr2=8.82e-11  M=0.000 μB ∫|m|=0.000 μB
SCF converged after 18 iterations
Magnetization: 0.0000 μB (206.0000 up, 206.0000 down)
Absolute magnetization: 0.0000 μB (∫|ρ↑−ρ↓|, with the PAW one-centre terms)
E sigma→0 (E₀):  -68479.622603 eV

Our DFT code, spin-polarised r²SCAN, polymorph S60, seeded moments: opposed 1 (some lines and columns)
Crystal: 50 atoms, lattice volume = 713.823 Å³
Starting moments: Σ|m| = 50 μB on 50 of 50 sites
SCF iter   1: F=-68448.080801 eV  dr2=6.52e1  M=0.000 μB ∫|m|=7.627 μB
SCF iter   2: F=-68471.009898 eV  dr2=2.41e1  M=0.000 μB ∫|m|=5.720 μB
SCF iter   9: F=-68479.619137 eV  dr2=1.62e-4  M=0.000 μB ∫|m|=0.327 μB
SCF iter  17: F=-68479.622603 eV  dr2=6.13e-10  M=0.000 μB ∫|m|=0.000 μB
SCF converged after 17 iterations
Magnetization: 0.0000 μB (206.0000 up, 206.0000 down)
Absolute magnetization: 0.0000 μB (∫|ρ↑−ρ↓|, with the PAW one-centre terms)
E sigma→0 (E₀):  -68479.622603 eV

Our DFT code, spin-polarised r²SCAN, polymorph S60, seeded moments: opposed 2 (some lines and columns)
Crystal: 50 atoms, lattice volume = 713.823 Å³
Starting moments: Σ|m| = 50 μB on 50 of 50 sites
SCF iter   1: F=-68448.267696 eV  dr2=6.51e1  M=0.000 μB ∫|m|=7.380 μB
SCF iter   2: F=-68471.065871 eV  dr2=2.41e1  M=0.000 μB ∫|m|=5.540 μB
SCF iter   9: F=-68479.619155 eV  dr2=1.78e-4  M=0.000 μB ∫|m|=0.324 μB
SCF iter  17: F=-68479.622603 eV  dr2=5.01e-10  M=0.000 μB ∫|m|=0.000 μB
SCF converged after 17 iterations
Magnetization: 0.0000 μB (206.0000 up, 206.0000 down)
Absolute magnetization: 0.0000 μB (∫|ρ↑−ρ↓|, with the PAW one-centre terms)
E sigma→0 (E₀):  -68479.622603 eV

Our DFT code, spin-polarised r²SCAN, polymorph S69, seeded moments: parallel (some lines and columns)
Crystal: 50 atoms, lattice volume = 705.989 Å³
Starting moments: Σ|m| = 50 μB on 50 of 50 sites
SCF iter   1: F=-68451.388990 eV  dr2=6.24e1  M=0.000 μB ∫|m|=6.816 μB
SCF iter   2: F=-68471.500458 eV  dr2=2.41e1  M=0.000 μB ∫|m|=4.909 μB
SCF iter  10: F=-68479.630328 eV  dr2=2.59e-5  M=0.000 μB ∫|m|=0.042 μB
SCF iter  18: F=-68479.630396 eV  dr2=8.54e-11  M=0.000 μB ∫|m|=0.000 μB
SCF converged after 18 iterations
Magnetization: 0.0000 μB (206.0000 up, 206.0000 down)
Absolute magnetization: 0.0000 μB (∫|ρ↑−ρ↓|, with the PAW one-centre terms)
E sigma→0 (E₀):  -68479.630396 eV

Our DFT code, spin-polarised r²SCAN, polymorph S69, seeded moments: opposed 1 (some lines and columns)
Crystal: 50 atoms, lattice volume = 705.989 Å³
Starting moments: Σ|m| = 50 μB on 50 of 50 sites
SCF iter   1: F=-68448.606192 eV  dr2=6.43e1  M=0.000 μB ∫|m|=7.619 μB
SCF iter   2: F=-68471.100641 eV  dr2=2.39e1  M=0.000 μB ∫|m|=5.733 μB
SCF iter   9: F=-68479.626902 eV  dr2=1.68e-4  M=0.000 μB ∫|m|=0.328 μB
SCF iter  17: F=-68479.630396 eV  dr2=6.28e-10  M=0.000 μB ∫|m|=0.000 μB
SCF converged after 17 iterations
Magnetization: 0.0000 μB (206.0000 up, 206.0000 down)
Absolute magnetization: 0.0000 μB (∫|ρ↑−ρ↓|, with the PAW one-centre terms)
E sigma→0 (E₀):  -68479.630396 eV

Our DFT code, spin-polarised r²SCAN, polymorph S69, seeded moments: opposed 2 (some lines and columns)
Crystal: 50 atoms, lattice volume = 705.989 Å³
Starting moments: Σ|m| = 50 μB on 50 of 50 sites
SCF iter   1: F=-68448.536626 eV  dr2=6.45e1  M=0.000 μB ∫|m|=7.482 μB
SCF iter   2: F=-68471.144415 eV  dr2=2.39e1  M=0.000 μB ∫|m|=5.575 μB
SCF iter   9: F=-68479.627071 eV  dr2=1.73e-4  M=0.000 μB ∫|m|=0.320 μB
SCF iter  17: F=-68479.630396 eV  dr2=5.68e-10  M=0.000 μB ∫|m|=0.000 μB
SCF converged after 17 iterations
Magnetization: 0.0000 μB (206.0000 up, 206.0000 down)
Absolute magnetization: 0.0000 μB (∫|ρ↑−ρ↓|, with the PAW one-centre terms)
E sigma→0 (E₀):  -68479.630396 eV

Our DFT code, spin-polarised r²SCAN, polymorph S91, seeded moments: parallel (some lines and columns)
Crystal: 50 atoms, lattice volume = 717.294 Å³
Starting moments: Σ|m| = 50 μB on 50 of 50 sites
SCF iter   1: F=-68451.843092 eV  dr2=6.18e1  M=0.000 μB ∫|m|=6.812 μB
SCF iter   2: F=-68471.566273 eV  dr2=2.40e1  M=0.000 μB ∫|m|=4.908 μB
SCF iter  10: F=-68479.595608 eV  dr2=5.06e-5  M=0.000 μB ∫|m|=0.062 μB
SCF iter  18: F=-68479.595749 eV  dr2=9.46e-11  M=0.000 μB ∫|m|=0.000 μB
SCF converged after 18 iterations
Magnetization: 0.0000 μB (206.0000 up, 206.0000 down)
Absolute magnetization: 0.0000 μB (∫|ρ↑−ρ↓|, with the PAW one-centre terms)
E sigma→0 (E₀):  -68479.595749 eV

Our DFT code, spin-polarised r²SCAN, polymorph S91, seeded moments: opposed 1 (some lines and columns)
Crystal: 50 atoms, lattice volume = 717.294 Å³
Starting moments: Σ|m| = 50 μB on 50 of 50 sites
SCF iter   1: F=-68448.943782 eV  dr2=6.39e1  M=0.000 μB ∫|m|=7.684 μB
SCF iter   2: F=-68471.161538 eV  dr2=2.38e1  M=0.000 μB ∫|m|=5.769 μB
SCF iter  10: F=-68479.595709 eV  dr2=4.59e-5  M=0.000 μB ∫|m|=0.016 μB
SCF iter  18: F=-68479.595749 eV  dr2=1.17e-10  M=0.000 μB ∫|m|=0.000 μB
SCF converged after 18 iterations
Magnetization: 0.0000 μB (206.0000 up, 206.0000 down)
Absolute magnetization: 0.0000 μB (∫|ρ↑−ρ↓|, with the PAW one-centre terms)
E sigma→0 (E₀):  -68479.595749 eV

Our DFT code, spin-polarised r²SCAN, polymorph S91, seeded moments: opposed 2 (some lines and columns)
Crystal: 50 atoms, lattice volume = 717.294 Å³
Starting moments: Σ|m| = 50 μB on 50 of 50 sites
SCF iter   1: F=-68449.105460 eV  dr2=6.39e1  M=0.000 μB ∫|m|=7.381 μB
SCF iter   2: F=-68471.234554 eV  dr2=2.37e1  M=0.000 μB ∫|m|=5.544 μB
SCF iter  10: F=-68479.595706 eV  dr2=4.87e-5  M=0.000 μB ∫|m|=0.017 μB
SCF iter  18: F=-68479.595749 eV  dr2=1.20e-10  M=0.000 μB ∫|m|=0.000 μB
SCF converged after 18 iterations
Magnetization: 0.0000 μB (206.0000 up, 206.0000 down)
Absolute magnetization: 0.0000 μB (∫|ρ↑−ρ↓|, with the PAW one-centre terms)
E sigma→0 (E₀):  -68479.595749 eV
